# A search for the first reaction for F1-1: Lu6GeAu

Its self-consistent runs, the preliminary ones and those for corrections included. Energies and band edges depend on the cutoff and k-points, and different programs and functionals share no zero
| Program | Functional | Cutoff (eV) | Cell | Å³/atom | k-points | Energy (eV) | Pressure (GPa) | Largest force (eV/Å) |
| --- | --- | --- | --- | --- | --- | --- | --- | --- |
| VASP | r2scan+rvv10 (spin) | 500 | Lu8Au4 | 23.827 | 10 | −504.61817 |  | 0.2517 |
| VASP | r2scan+rvv10 | 600 | Lu8Au4 | 24.023 | 12 | −504.72582 | −0.119 | 0.0033 |
| VASP | r2scan+rvv10 (spin) | 500 | Lu8Au4 | 24.023 | 24 | −504.65566 |  | 0.0167 |
| VASP | r2scan+rvv10 | 500 | Lu8Au4 | 24.023 | 24 | −504.65564 |  | 0.0161 |
| VASP | r2scan+rvv10 | 600 | Lu8Au4 | 24.023 | 39 | −504.70073 | −0.160 | 0.0161 |
| VASP | r2scan+rvv10 (spin) | 500 | Lu10Ge6 | 22.751 | 6 | −468.22270 |  | 0.0757 |
| VASP | r2scan+rvv10 (spin) | 600 | Lu10Ge6 | 22.595 | 9 | −468.26580 | 0.117 | 0.0100 |
| VASP | r2scan+rvv10 (spin) | 600 | Lu10Ge6 | 22.593 | 9 | −468.26577 | 0.120 | 0.0106 |
| VASP | r2scan+rvv10 (spin) | 500 | Lu10Ge6 | 22.595 | 12 | −468.20030 |  | 0.0264 |
| VASP | r2scan+rvv10 | 500 | Lu10Ge6 | 22.595 | 12 | −468.20021 |  | 0.0359 |
| VASP | r2scan+rvv10 | 600 | Lu10Ge6 | 22.595 | 20 | −468.22580 | 0.204 | 0.0277 |
| VASP | r2scan+rvv10 (spin) | 500 | Mg4O8 | 9.434 | 8 | −85.56784 |  | 0.1088 |
| VASP | r2scan+rvv10 | 600 | Mg4O8 | 9.289 | 6 | −85.58660 | 0.085 | 0.0065 |
| VASP | r2scan+rvv10 | 600 | Mg4O8 | 9.289 | 22 | −85.58614 | 0.089 | 0.0067 |
| VASP | r2scan+rvv10 (spin) | 500 | Mg1O1 | 9.263 | 16 | −15.89598 |  | 0.0000 |
| VASP | r2scan+rvv10 | 600 | Mg1O1 | 9.173 | 16 | −15.89379 | 0.041 | 0.0000 |
| VASP | r2scan+rvv10 | 600 | Mg1O1 | 9.173 | 47 | −15.89402 | 0.042 | 0.0000 |
| VASP | r2scan+rvv10 (spin) | 500 | Mg12O12 | 9.341 | 7 | −189.66485 |  | 0.0317 |
| VASP | r2scan+rvv10 | 600 | Mg12O12 | 9.227 | 6 | −189.64492 | 0.024 | 0.0032 |
| VASP | r2scan+rvv10 | 600 | Mg12O12 | 9.227 | 14 | −189.64770 | 0.016 | 0.0028 |
| VASP | r2scan+rvv10 (spin) | 500 | Mg8O8 | 9.372 | 8 | −126.07959 |  | 0.0653 |
| VASP | r2scan+rvv10 | 600 | Mg8O8 | 9.251 | 8 | −126.07333 | 0.035 | 0.0068 |
| VASP | r2scan+rvv10 | 600 | Mg8O8 | 9.251 | 21 | −126.07379 | 0.041 | 0.0067 |
| VASP | r2scan+rvv10 (spin) | 500 | Lu4Mg2 | 26.390 | 12 | −157.53060 |  | 0.0850 |
| VASP | r2scan+rvv10 | 600 | Lu4Mg2 | 26.559 | 17 | −157.51563 | −0.013 | 0.0101 |
| VASP | r2scan+rvv10 (spin) | 500 | Lu4Mg2 | 26.559 | 40 | −157.51060 |  | 0.0593 |
| VASP | r2scan+rvv10 | 500 | Lu4Mg2 | 26.559 | 40 | −157.51060 |  | 0.0594 |
| VASP | r2scan+rvv10 | 600 | Lu4Mg2 | 26.559 | 62 | −157.50422 | −0.181 | 0.0694 |
| VASP | r2scan+rvv10 (spin) | 500 | Lu16O24 | 13.857 | 3 | −891.04934 |  | 0.0660 |
| VASP | r2scan+rvv10 | 600 | Lu16O24 | 13.928 | 3 | −891.07585 | −0.077 | 0.0140 |
| VASP | r2scan+rvv10 | 600 | Lu16O24 | 13.928 | 7 | −891.07726 | 0.934 | 0.0150 |
| VASP | r2scan+rvv10 (spin) | 500 | Mg1Lu1 | 25.646 | 10 | −41.47065 |  | 0.0000 |
| VASP | r2scan+rvv10 | 600 | Mg1Lu1 | 25.499 | 28 | −41.43981 | −0.003 | 0.0000 |
| VASP | r2scan+rvv10 (spin) | 500 | Mg1Lu1 | 25.499 | 44 | −41.43970 |  | 0.0000 |
| VASP | r2scan+rvv10 | 500 | Mg1Lu1 | 25.499 | 44 | −41.43970 |  | 0.0000 |
| VASP | r2scan+rvv10 | 600 | Mg1Lu1 | 25.499 | 91 | −41.43999 | −0.097 | 0.0000 |
